# Excerpts of the DFT runs: CsRbAgBrF2

Calculated with VASP (r²SCAN+rVV10).

The nominal charges in CsRbAgBrF2 are Cs +1, Rb +1, Ag +1, Br -1 and F -1.

VASP, the last line of OSZICAR for every state that had DFT:
polymorph F1, state S1, 12 atoms: 1 F= -.18402050E+03 E0= -.18402050E+03  d E =-.117944E-11
    E0 / atoms = -184.02050 / 12 = -15.33504 eV
polymorph F1, state F1-3, 36 atoms: 1 F= -.55187782E+03 E0= -.55187782E+03  d E =-.339912E-15
    E0 / atoms = -551.87782 / 36 = -15.32994 eV
polymorph F1, state F1-32, 36 atoms: 1 F= -.55171164E+03 E0= -.55171164E+03  d E =-.267937E-19
    E0 / atoms = -551.71164 / 36 = -15.32532 eV
polymorph S107, state S130, 12 atoms: 1 F= -.18385178E+03 E0= -.18385178E+03  d E =-.551297E-26
    E0 / atoms = -183.85178 / 12 = -15.32098 eV
polymorph S107, state S107, 12 atoms: 1 F= -.18385093E+03 E0= -.18385093E+03  d E =-.383619E-42
    E0 / atoms = -183.85093 / 12 = -15.32091 eV
polymorph S107, state S106, 12 atoms: 1 F= -.18385058E+03 E0= -.18385058E+03  d E =-.211373E-50
    E0 / atoms = -183.85058 / 12 = -15.32088 eV
polymorph F1, state F1-100, 36 atoms: 1 F= -.55154742E+03 E0= -.55154742E+03  d E =-.531450E-11
    E0 / atoms = -551.54742 / 36 = -15.32076 eV
polymorph S117, state S117, 54 atoms: 1 F= -.82731412E+03 E0= -.82731412E+03  d E =-.286364E-34
    E0 / atoms = -827.31412 / 54 = -15.32063 eV
polymorph S191, state S191, 12 atoms: 1 F= -.18384612E+03 E0= -.18384612E+03  d E =-.413661E-51
    E0 / atoms = -183.84612 / 12 = -15.32051 eV
polymorph S164, state S164, 48 atoms: 1 F= -.73527084E+03 E0= -.73527084E+03  d E =-.648829E-49
    E0 / atoms = -735.27084 / 48 = -15.31814 eV
polymorph S169, state S169, 48 atoms: 1 F= -.73524935E+03 E0= -.73524935E+03  d E =-.238468E-13
    E0 / atoms = -735.24935 / 48 = -15.31769 eV
polymorph S132, state S132, 24 atoms: 1 F= -.36761747E+03 E0= -.36761747E+03  d E =-.191363E-12
    E0 / atoms = -367.61747 / 24 = -15.31739 eV
polymorph S174, state S174, 12 atoms: 1 F= -.18379934E+03 E0= -.18379934E+03  d E =-.365753E-23
    E0 / atoms = -183.79934 / 12 = -15.31661 eV
polymorph S107, state S227, 24 atoms: 1 F= -.36756816E+03 E0= -.36756816E+03  d E =-.704633E-43
    E0 / atoms = -367.56816 / 24 = -15.31534 eV
polymorph S265, state S265, 12 atoms: 1 F= -.18377709E+03 E0= -.18377709E+03  d E =-.591772E-67
    E0 / atoms = -183.77709 / 12 = -15.31476 eV
polymorph S180, state S180, 12 atoms: 1 F= -.18377283E+03 E0= -.18377283E+03  d E =-.578084E-23
    E0 / atoms = -183.77283 / 12 = -15.31440 eV
polymorph S208, state S208, 18 atoms: 1 F= -.27564569E+03 E0= -.27564569E+03  d E =-.442343E-22
    E0 / atoms = -275.64569 / 18 = -15.31365 eV
polymorph S180, state S270, 48 atoms: 1 F= -.73496842E+03 E0= -.73496842E+03  d E =-.271540E-12
    E0 / atoms = -734.96842 / 48 = -15.31184 eV
polymorph S326, state S326, 24 atoms: 1 F= -.36744702E+03 E0= -.36744702E+03  d E =-.145495E-16
    E0 / atoms = -367.44702 / 24 = -15.31029 eV
polymorph S323, state S323, 24 atoms: 1 F= -.36741997E+03 E0= -.36741997E+03  d E =-.409011E-12
    E0 / atoms = -367.41997 / 24 = -15.30917 eV
polymorph S319, state S319, 24 atoms: 1 F= -.36735100E+03 E0= -.36735100E+03  d E =-.298575E-75
    E0 / atoms = -367.35100 / 24 = -15.30629 eV
polymorph S331, state S331, 24 atoms: 1 F= -.36733926E+03 E0= -.36733926E+03  d E =-.553078E-51
    E0 / atoms = -367.33926 / 24 = -15.30580 eV
polymorph S376, state S376, 36 atoms: 1 F= -.55098098E+03 E0= -.55098098E+03  d E =-.683042E-26
    E0 / atoms = -550.98098 / 36 = -15.30503 eV
polymorph F1, state F1-SQS, 36 atoms: 1 F= -.54931408E+03 E0= -.54931408E+03  d E =-.338376E-61
    E0 / atoms = -549.31408 / 36 = -15.25872 eV
The same for the competing phases that are in no reaction up to 1200 K:
AgBr (a lone molecule), 2 atoms: 1 F= -.30247186E+02 E0= -.30247186E+02  d E =-.767632E-11
    E0 / atoms = -30.24719 / 2 = -15.12359 eV
CsF (a lone molecule), 2 atoms: 1 F= -.32847017E+02 E0= -.32847017E+02  d E =-.439402E-16
    E0 / atoms = -32.84702 / 2 = -16.42351 eV
FRb (a lone molecule), 2 atoms: 1 F= -.22124744E+02 E0= -.22124744E+02  d E =-.110782E-21
    E0 / atoms = -22.12474 / 2 = -11.06237 eV

VASP's OSZICAR for state S1:
       N       E                     dE             d eps       ncg     rms          rms(c)
DAV:   1    -0.184596402928E+03   -0.18460E+03   -0.49236E+00  4784   0.199E+01    0.950E+00
DAV:   2    -0.184310469719E+03    0.28593E+00   -0.11332E+00  4792   0.767E+00    0.766E+00
DAV:   3    -0.184052553442E+03    0.25792E+00   -0.45766E-01  5520   0.733E+00    0.706E+00
DAV:   4    -0.184080663276E+03   -0.28110E-01   -0.14741E-01  4696   0.293E+00    0.210E+00
DAV:   5    -0.184060521964E+03    0.20141E-01   -0.26282E-02  5936   0.988E-01    0.309E+00
DAV:   6    -0.184039656440E+03    0.20866E-01   -0.12124E-02  5576   0.138E+00    0.888E-01
DAV:   7    -0.184022099028E+03    0.17557E-01   -0.25247E-02  5312   0.132E+00    0.653E+00
DAV:   8    -0.184021227216E+03    0.87181E-03   -0.84772E-03  4768   0.526E-01    0.527E+00
DAV:   9    -0.184020508393E+03    0.71882E-03   -0.97680E-03  5576   0.636E-01    0.102E+00
DAV:  10    -0.184020543384E+03   -0.34990E-04   -0.18693E-03  5336   0.213E-01    0.152E+00
DAV:  11    -0.184020565606E+03   -0.22223E-04   -0.11973E-04  5152   0.585E-02    0.107E+00
DAV:  12    -0.184020546664E+03    0.18942E-04   -0.11798E-03  5256   0.318E-01    0.122E+00
DAV:  13    -0.184020500484E+03    0.46180E-04   -0.42697E-04  4816   0.126E-01    0.180E-01
DAV:  14    -0.184020504765E+03   -0.42810E-05   -0.62343E-05  4112   0.393E-02    0.225E-01
DAV:  15    -0.184020505277E+03   -0.51185E-06   -0.96205E-06  3416   0.237E-02
   1 F= -.18402051E+03 E0= -.18402051E+03  d E =-.396546E-58

VASP's OUTCAR for state S1, positions and forces, with the atoms in the order F F F F Br Br Rb Rb Ag Ag Cs Cs:
 POSITION                                       TOTAL-FORCE (eV/Angst)
 -----------------------------------------------------------------------------------
      0.00000      4.98183      3.68983        -0.000000      0.000025     -0.002631
      0.00000      1.59589      3.68983         0.000000     -0.000025     -0.002631
      2.17316      1.69297      6.76747        -0.000000      0.000025      0.002631
      2.17316      4.88476      6.76747         0.000000     -0.000025      0.002631
      0.00000      3.28886      9.91237         0.000000      0.000000     -0.023713
      2.17316      0.00000      0.54493         0.000000      0.000000      0.023713
      0.00000      3.28886      5.83096         0.000000      0.000000     -0.003967
      2.17316      0.00000      4.62634        -0.000000      0.000000      0.003967
      0.00000      0.00000      1.97402         0.000000      0.000000     -0.031712
      2.17316      3.28886      8.48328        -0.000000      0.000000      0.031712
      0.00000      0.00000      8.10947         0.000000      0.000000     -0.012240
      2.17316      3.28886      2.34783         0.000000      0.000000      0.012240
 -----------------------------------------------------------------------------------
    total drift:                                0.000000      0.000000      0.000000
